# Searches of neighbouring compositions: NaZn6Cu6Ag5I24

DFT here is VASP in r²SCAN+rVV10. “The potential” is a learned interatomic potential.

NaZn2Cu2Ag2I9, as DFT relaxed it:
P1; a 7.669, b 7.678, c 20.932, α 86.8, β 83.3, γ 60.2
Na 0.106 0.809 0.094
Na 0.601 0.828 0.595
Zn 0.924 0.154 0.630
Zn 0.749 0.487 0.131
Zn 0.534 0.158 0.792
Zn 0.365 0.486 0.294
Cu 0.815 0.800 0.968
Cu 0.657 0.477 0.470
Cu 0.490 0.473 0.967
Cu 0.982 0.830 0.470
Ag 0.884 0.504 0.784
Ag 0.061 0.138 0.282
Ag 0.144 0.155 0.967
Ag 0.308 0.156 0.460
I 0.159 0.791 0.938
I 0.808 0.497 0.923
I 0.522 0.139 0.922
I 0.328 0.517 0.423
I 0.682 0.797 0.438
I 0.968 0.155 0.422
I 0.115 0.200 0.103
I 0.491 0.409 0.091
I 0.700 0.831 0.091
I 0.589 0.438 0.593
I 0.215 0.228 0.597
I 0.007 0.805 0.593
I 0.248 0.502 0.764
I 0.894 0.134 0.759
I 0.532 0.847 0.751
I 0.699 0.512 0.259
I 0.056 0.789 0.249
I 0.428 0.137 0.269
Na has 5 I at 3.02–3.28 Å; Zn has 4 I at 2.55–2.70 Å; Cu has 4 I at 2.59–2.69 Å; Ag has 4 I at 2.77–2.92 Å.

The relaxation of NaZn2Cu2Ag2I9 on the coarser k-mesh, printed by the script:
step   energy/eV  volume/Å³  force/(eV/Å)  pressure/GPa  cycles
   1  -612.43756     1060.4        0.1457         0.039      10
   2  -612.41984   1081.743        0.1438        -0.326      14
   3  -612.45881   1062.731        0.0151         0.007      17

VASP's OSZICAR for NaZn2Cu2Ag2I9, on the final 4×4×1 k-mesh:
       N       E                     dE             d eps       ncg     rms          rms(c)
DAV:   1    -0.612670559713E+03   -0.61267E+03   -0.86909E+00  6750   0.195E+01    0.502E+00
DAV:   2    -0.612534717149E+03    0.13584E+00   -0.15016E+00  6825   0.139E+01    0.432E+00
DAV:   3    -0.612530342281E+03    0.43749E-02   -0.28200E-01  6990   0.432E+00    0.259E+00
DAV:   4    -0.612531309531E+03   -0.96725E-03   -0.65768E-02  6945   0.175E+00    0.514E-01
DAV:   5    -0.612531022785E+03    0.28675E-03   -0.91696E-03  7170   0.103E+00    0.227E-01
DAV:   6    -0.612531035336E+03   -0.12551E-04   -0.18513E-03  7275   0.241E-01    0.161E-01
DAV:   7    -0.612530876800E+03    0.15854E-03   -0.41130E-04  6255   0.248E-01    0.746E-02
DAV:   8    -0.612530817701E+03    0.59099E-04   -0.15873E-04  6585   0.154E-01    0.398E-02
DAV:   9    -0.612530806967E+03    0.10734E-04   -0.60807E-05  4980   0.821E-02    0.252E-02
DAV:  10    -0.612530809451E+03   -0.24834E-05   -0.35836E-05  4020   0.305E-02
   1 F= -.61253081E+03 E0= -.61253081E+03  d E =-.111384E-17

NaZn4Cu5Ag4I18, as DFT relaxed it:
P1; a 7.481, b 11.767, c 13.393, α 67.2, β 89.4, γ 77.6
Na 0.380 0.563 0.753
Zn 0.892 0.535 0.585
Zn 0.856 0.198 0.212
Zn 0.619 0.870 0.990
Zn 0.395 0.550 0.099
Cu 0.616 0.864 0.328
Cu 0.409 0.525 0.430
Cu 0.847 0.195 0.541
Cu 0.105 0.871 0.832
Cu 0.333 0.204 0.042
Ag 0.328 0.215 0.723
Ag 0.323 0.193 0.384
Ag 0.642 0.875 0.635
Ag 0.102 0.862 0.159
I 0.966 0.954 0.634
I 0.404 0.932 0.456
I 0.986 0.281 0.027
I 0.185 0.627 0.537
I 0.697 0.619 0.397
I 0.205 0.596 0.248
I 0.947 0.289 0.672
I 0.489 0.280 0.519
I 0.494 0.282 0.868
I 0.436 0.953 0.131
I 0.906 0.968 0.952
I 0.421 0.940 0.805
I 0.703 0.621 0.075
I 0.173 0.625 0.927
I 0.763 0.606 0.739
I 0.482 0.290 0.175
I 0.910 0.952 0.307
I 0.943 0.298 0.344
Na has 4 I at 2.98–3.01 Å; Zn has 4 I at 2.56–2.75 Å; Cu has 4 I at 2.54–2.71 Å; Ag has 4 I at 2.75–3.05 Å.

The relaxation of NaZn4Cu5Ag4I18 on the coarser k-mesh, printed by the script:
step   energy/eV  volume/Å³  force/(eV/Å)  pressure/GPa  cycles
   1  -616.78528   1048.746        0.1816         0.108      11
   2  -616.78788   1069.858         0.179        -0.259      15
   3  -616.84625   1057.491         0.023         0.024      16

VASP's OSZICAR for NaZn4Cu5Ag4I18, on the final 3×2×2 k-mesh:
       N       E                     dE             d eps       ncg     rms          rms(c)
DAV:   1    -0.617252421769E+03   -0.61725E+03   -0.89003E+00  5430   0.204E+01    0.517E+00
DAV:   2    -0.617090566401E+03    0.16186E+00   -0.18351E+00  5220   0.157E+01    0.449E+00
DAV:   3    -0.617087851039E+03    0.27154E-02   -0.32870E-01  5700   0.458E+00    0.276E+00
DAV:   4    -0.617087232006E+03    0.61903E-03   -0.77488E-02  5625   0.235E+00    0.717E-01
DAV:   5    -0.617087347016E+03   -0.11501E-03   -0.22351E-02  4905   0.149E+00    0.341E-01
DAV:   6    -0.617087309338E+03    0.37678E-04   -0.49814E-03  5235   0.649E-01    0.211E-01
DAV:   7    -0.617087300954E+03    0.83844E-05   -0.11954E-03  5325   0.238E-01    0.147E-01
DAV:   8    -0.617087251995E+03    0.48959E-04   -0.37390E-04  4575   0.225E-01    0.854E-02
DAV:   9    -0.617087238194E+03    0.13801E-04   -0.19053E-04  4500   0.173E-01    0.309E-02
DAV:  10    -0.617087235602E+03    0.25922E-05   -0.66206E-05  4080   0.609E-02
   1 F= -.61708724E+03 E0= -.61708724E+03  d E =-.224725E-43

NaZn4Cu3Ag3I15, as DFT relaxed it:
P1; a 4.279, b 7.020, c 29.088, α 83.1, β 89.9, γ 89.9
Na 0.678 0.454 0.834
Zn 0.181 0.431 0.521
Zn 0.180 0.033 0.776
Zn 0.189 0.868 0.076
Zn 0.181 0.883 0.602
Cu 0.687 0.083 0.219
Cu 0.186 0.526 0.242
Cu 0.183 0.845 0.931
Ag 0.683 0.525 0.375
Ag 0.692 0.390 0.013
Ag 0.186 0.967 0.336
I 0.681 0.739 0.647
I 0.187 0.901 0.244
I 0.687 0.441 0.199
I 0.684 0.637 0.928
I 0.191 0.504 0.073
I 0.179 0.672 0.772
I 0.181 0.257 0.605
I 0.682 0.320 0.476
I 0.179 0.128 0.861
I 0.688 0.982 0.120
I 0.187 0.077 0.994
I 0.680 0.201 0.734
I 0.184 0.382 0.328
I 0.182 0.804 0.517
I 0.685 0.890 0.398
Na has 6 I at 3.08–3.57 Å; Zn has 4 I at 2.55–2.67 Å; Cu has 3 or 4 I at 2.51–2.66 Å; Ag has 4 or 5 I at 2.72–3.18 Å.

The relaxation of NaZn4Cu3Ag3I15 on the coarser k-mesh, printed by the script:
step   energy/eV  volume/Å³  force/(eV/Å)  pressure/GPa  cycles
   1  -502.76335    862.553         0.188         0.225      19
   2  -502.76172    879.916        0.1814        -0.119      14
   3  -502.80395    867.487        0.0355         0.036      16

VASP's OSZICAR for NaZn4Cu3Ag3I15, on the final 6×4×1 k-mesh:
       N       E                     dE             d eps       ncg     rms          rms(c)
DAV:   1    -0.503263336220E+03   -0.50326E+03   -0.69925E+00  7650   0.178E+01    0.477E+00
DAV:   2    -0.503126928998E+03    0.13641E+00   -0.14446E+00  7380   0.147E+01    0.377E+00
DAV:   3    -0.503129200258E+03   -0.22713E-02   -0.27238E-01  7860   0.438E+00    0.231E+00
DAV:   4    -0.503128291145E+03    0.90911E-03   -0.50790E-02  8340   0.202E+00    0.611E-01
DAV:   5    -0.503128384412E+03   -0.93267E-04   -0.14393E-02  7920   0.111E+00    0.236E-01
DAV:   6    -0.503128411180E+03   -0.26768E-04   -0.22856E-03  8175   0.359E-01    0.197E-01
DAV:   7    -0.503128380773E+03    0.30407E-04   -0.26565E-04  7080   0.175E-01    0.130E-01
DAV:   8    -0.503128330915E+03    0.49858E-04   -0.18797E-04  6900   0.105E-01    0.394E-02
DAV:   9    -0.503128330875E+03    0.40487E-07   -0.52091E-05  6330   0.834E-02
   1 F= -.50312833E+03 E0= -.50312833E+03  d E =-.120384E-75

NaI, as DFT relaxed it:
Fm-3m; a 6.393, b 6.393, c 6.393, α 90.0, β 90.0, γ 90.0
Na 4a 0.000 0.000 0.000
I 4b 0.500 0.000 0.000
Na has 6 I at 3.20 Å.

The relaxation of NaI on the coarser k-mesh, printed by the script:
step  energy/eV  volume/Å³  force/(eV/Å)  pressure/GPa  cycles
   1  -30.58025     66.655             0        -0.348      11
   2  -30.58191     65.331             0         -0.01      10

VASP's OSZICAR for NaI, on the final 6×6×6 k-mesh:
       N       E                     dE             d eps       ncg     rms          rms(c)
DAV:   1    -0.305935900810E+02   -0.30594E+02   -0.49303E-01   684   0.444E+00    0.155E+00
DAV:   2    -0.305846030360E+02    0.89870E-02   -0.35191E-02   800   0.178E+00    0.111E+00
DAV:   3    -0.305829560221E+02    0.16470E-02   -0.88199E-03   816   0.832E-01    0.106E-01
DAV:   4    -0.305827688035E+02    0.18722E-03   -0.66542E-04   852   0.227E-01    0.465E-02
DAV:   5    -0.305826507345E+02    0.11807E-03   -0.51509E-05   732   0.445E-02    0.153E-02
DAV:   6    -0.305826125908E+02    0.38144E-04   -0.34429E-06   860   0.121E-02    0.779E-03
DAV:   7    -0.305826044087E+02    0.81821E-05   -0.20701E-07   708   0.300E-03    0.255E-03
DAV:   8    -0.305826046063E+02   -0.19761E-06   -0.82112E-09   432   0.666E-04
   1 F= -.30582605E+02 E0= -.30582605E+02  d E =-.226090E-12

CuI, as DFT relaxed it:
F-43m; a 5.984, b 5.984, c 5.984, α 90.0, β 90.0, γ 90.0
Cu 4a 0.000 0.000 0.000
I 4c 0.250 0.250 0.250
Cu has 4 I at 2.59 Å.

The relaxation of CuI on the coarser k-mesh, printed by the script:
step  energy/eV  volume/Å³  force/(eV/Å)  pressure/GPa  cycles
   1  -35.21668      54.25             0        -0.625       8
   2  -35.21744     53.173             0         0.251      11
   3  -35.21813     53.573             0        -0.071      11

VASP's OSZICAR for CuI, on the final 7×7×7 k-mesh:
       N       E                     dE             d eps       ncg     rms          rms(c)
DAV:   1    -0.353660454538E+02   -0.35366E+02   -0.15287E+00  1536   0.102E+01    0.426E+00
DAV:   2    -0.352813486466E+02    0.84697E-01   -0.21625E+00  1776   0.159E+01    0.263E+00
DAV:   3    -0.352251609474E+02    0.56188E-01   -0.43620E-01  1728   0.582E+00    0.629E-01
DAV:   4    -0.352254848214E+02   -0.32387E-03   -0.75972E-03  1696   0.671E-01    0.438E-01
DAV:   5    -0.352255708837E+02   -0.86062E-04   -0.44479E-04  1728   0.873E-02    0.798E-02
DAV:   6    -0.352255584438E+02    0.12440E-04   -0.70327E-05  1824   0.758E-02    0.126E-02
DAV:   7    -0.352255599090E+02   -0.14652E-05   -0.35249E-06  1744   0.832E-03    0.641E-03
DAV:   8    -0.352255597568E+02    0.15217E-06   -0.11685E-06  1632   0.104E-02
   1 F= -.35225560E+02 E0= -.35225560E+02  d E =-.160410E-21

ZnI2, as DFT relaxed it:
P42/nmc (origin choice 1); a 4.166, b 4.166, c 12.411, α 90.0, β 90.0, γ 90.0
Zn 2b 0.000 0.000 0.500
I 4d 0.500 0.000 0.129
Zn has 4 I at 2.63 Å.

The relaxation of ZnI2 on the coarser k-mesh, printed by the script:
step   energy/eV  volume/Å³  force/(eV/Å)  pressure/GPa  cycles
   1  -118.32375    224.837        0.0446        -0.322      12
   2  -118.33454     220.36         0.048        -0.074      14
   3  -118.33883    215.457        0.0029         0.021      16

VASP's OSZICAR for ZnI2, on the final 6×6×2 k-mesh:
       N       E                     dE             d eps       ncg     rms          rms(c)
DAV:   1    -0.118426712672E+03   -0.11843E+03   -0.17037E+00  2600   0.248E+01    0.250E+00
DAV:   2    -0.118374204521E+03    0.52508E-01   -0.43276E-01  2336   0.213E+01    0.152E+00
DAV:   3    -0.118376528459E+03   -0.23239E-02   -0.19949E-02  2720   0.376E+00    0.691E-01
DAV:   4    -0.118376239556E+03    0.28890E-03   -0.27633E-03  2240   0.589E-01    0.597E-02
DAV:   5    -0.118376226223E+03    0.13333E-04   -0.20569E-04  2624   0.254E-01    0.759E-02
DAV:   6    -0.118376227521E+03   -0.12981E-05   -0.12685E-05  2296   0.236E-02
   1 F= -.11837623E+03 E0= -.11837623E+03  d E =-.163108E-11

The lowest states of the two searches for NaZn4Cu4Ag3I16, in the potential:
group  atoms  Å³/atom  meV/atom
P1        56    32.88       0.0
P1        56    32.75       0.2
P1        56    32.90       0.3
P1        56    32.82       0.4
P1        56    32.83       0.4
P1        56    32.83       0.8
P1        56    32.74       2.2
P1        28    32.86       2.3
P1        56    32.73       2.4
P1        56    32.74       2.8
P1        28    32.86       2.9
C2        28    33.31       3.1

The lowest of them:
P1; a 11.458, b 11.503, c 14.902, α 101.7, β 101.8, γ 99.2
Na 0.749 0.250 0.501
Na 0.741 0.244 0.996
Zn 0.002 0.990 0.003
Zn 0.004 0.502 0.756
Zn 0.006 0.996 0.495
Zn 0.000 0.507 0.260
Zn 0.492 0.508 0.501
Zn 0.495 0.998 0.244
Zn 0.497 0.511 0.001
Zn 0.498 0.999 0.742
Cu 0.129 0.871 0.250
Cu 0.622 0.872 0.498
Cu 0.126 0.382 0.504
Cu 0.253 0.750 0.498
Cu 0.622 0.380 0.750
Cu 0.252 0.754 0.004
Cu 0.619 0.381 0.251
Cu 0.622 0.874 0.998
Ag 0.247 0.251 0.255
Ag 0.127 0.872 0.750
Ag 0.252 0.255 0.748
Ag 0.747 0.746 0.750
Ag 0.128 0.377 0.005
Ag 0.752 0.750 0.248
I 0.318 0.053 0.320
I 0.941 0.465 0.076
I 0.046 0.316 0.319
I 0.192 0.687 0.313
I 0.824 0.039 0.569
I 0.937 0.954 0.820
I 0.534 0.320 0.565
I 0.687 0.683 0.552
I 0.813 0.557 0.324
I 0.954 0.467 0.573
I 0.043 0.304 0.807
I 0.680 0.182 0.289
I 0.311 0.570 0.568
I 0.950 0.951 0.311
I 0.062 0.807 0.552
I 0.186 0.187 0.549
I 0.818 0.554 0.822
I 0.436 0.938 0.557
I 0.546 0.815 0.813
I 0.685 0.180 0.785
I 0.323 0.579 0.075
I 0.440 0.456 0.316
I 0.063 0.804 0.064
I 0.192 0.170 0.056
I 0.330 0.068 0.823
I 0.436 0.941 0.058
I 0.550 0.815 0.312
I 0.198 0.678 0.820
I 0.821 0.043 0.074
I 0.446 0.458 0.816
I 0.533 0.322 0.067
I 0.691 0.685 0.050
Na has 4 I at 2.98–3.00 Å; Zn has 4 I at 2.60–2.63 Å; Cu has 4 I at 2.62–2.63 Å; Ag has 4 I at 2.80–2.82 Å.

The lowest states of the two searches for NaZn4Cu4Ag4I17, in the potential:
group  atoms  Å³/atom  meV/atom
P1        60    32.47       0.0
P1        60    32.54       0.6
P1        60    32.67       0.6
P1        60    32.68       0.9
P1        60    32.53       1.0
P1        60    32.64       1.1
P1        60    32.89      10.1
P1        60    32.88      10.3
P1        60    32.83      11.1
P1        60    32.47      11.2
P1        60    32.39      12.2
P1        60    32.45      12.3

The lowest of them:
P1; a 8.530, b 14.277, c 17.321, α 69.6, β 89.9, γ 80.7
Na 0.591 0.695 0.953
Na 0.093 0.683 0.948
Zn 0.288 0.893 0.646
Zn 0.857 0.650 0.206
Zn 0.755 0.043 0.181
Zn 0.761 0.966 0.798
Zn 0.643 0.436 0.906
Zn 0.193 0.343 0.768
Zn 0.256 0.040 0.186
Zn 0.359 0.654 0.203
Cu 0.399 0.511 0.668
Cu 0.965 0.217 0.261
Cu 0.653 0.469 0.326
Cu 0.881 0.510 0.670
Cu 0.276 0.967 0.802
Cu 0.414 0.443 0.542
Cu 0.796 0.895 0.641
Cu 0.888 0.450 0.536
Ag 0.912 0.185 0.871
Ag 0.195 0.374 0.332
Ag 0.722 0.129 0.350
Ag 0.030 0.976 0.418
Ag 0.119 0.590 0.457
Ag 0.466 0.185 0.574
Ag 0.163 0.356 0.008
Ag 0.496 0.982 0.416
I 0.864 0.486 0.984
I 0.385 0.493 0.980
I 0.781 0.920 0.338
I 0.600 0.680 0.289
I 0.942 0.311 0.697
I 0.767 0.079 0.642
I 0.220 0.078 0.644
I 0.458 0.308 0.699
I 0.096 0.694 0.280
I 0.286 0.909 0.336
I 0.010 0.987 0.877
I 0.205 0.224 0.922
I 0.321 0.768 0.052
I 0.517 0.998 0.113
I 0.017 0.003 0.110
I 0.828 0.761 0.054
I 0.649 0.247 0.938
I 0.512 0.005 0.872
I 0.221 0.227 0.181
I 0.425 0.460 0.227
I 0.135 0.536 0.748
I 0.320 0.776 0.804
I 0.818 0.776 0.804
I 0.628 0.550 0.749
I 0.904 0.454 0.236
I 0.712 0.232 0.173
I 0.672 0.378 0.480
I 0.437 0.181 0.410
I 0.059 0.836 0.582
I 0.834 0.638 0.520
I 0.384 0.634 0.518
I 0.553 0.849 0.580
I 0.986 0.172 0.418
I 0.169 0.376 0.491
Na has 6 I at 3.14–3.56 Å; Zn has 4 I at 2.54–2.70 Å; Cu has 3 or 4 I at 2.52–2.82 Å; Ag has 4 or 5 I at 2.70–3.30 Å.

The lowest states of the two searches for NaZn4Cu5Ag4I18, in the potential:
group  atoms  Å³/atom  meV/atom
P1        32    32.77       0.0
P1        32    32.76       0.5
P1        64    32.79       0.6
P1        64    32.33       0.7
P1        32    32.76       0.8
P1        32    32.29       0.8
P1        64    32.74       1.2
P1        32    32.79       1.3
P1        64    32.79       1.3
P1        32    32.72       1.3
P1        64    32.72       1.6
P1        64    32.83       1.7

The lowest of them:
P1; a 7.535, b 11.743, c 13.151, α 67.7, β 89.6, γ 77.7
Na 0.388 0.554 0.756
Zn 0.894 0.536 0.587
Zn 0.857 0.200 0.211
Zn 0.615 0.868 0.990
Zn 0.395 0.551 0.098
Cu 0.618 0.866 0.330
Cu 0.409 0.528 0.431
Cu 0.851 0.196 0.542
Cu 0.098 0.867 0.829
Cu 0.329 0.204 0.039
Ag 0.332 0.215 0.720
Ag 0.325 0.193 0.384
Ag 0.638 0.876 0.638
Ag 0.098 0.864 0.161
I 0.960 0.954 0.628
I 0.400 0.934 0.458
I 0.982 0.281 0.022
I 0.182 0.631 0.539
I 0.701 0.619 0.397
I 0.202 0.599 0.247
I 0.954 0.289 0.678
I 0.493 0.282 0.517
I 0.505 0.275 0.868
I 0.432 0.951 0.132
I 0.902 0.964 0.954
I 0.416 0.941 0.804
I 0.703 0.620 0.074
I 0.173 0.621 0.926
I 0.759 0.608 0.742
I 0.485 0.292 0.175
I 0.911 0.955 0.309
I 0.950 0.302 0.342
Na has 4 I at 2.96–3.00 Å; Zn has 4 I at 2.55–2.75 Å; Cu has 4 I at 2.55–2.76 Å; Ag has 4 I at 2.73–2.97 Å.

The lowest states of the two searches for NaZn4Cu3Ag3I15, in the potential:
group  atoms  Å³/atom  meV/atom
P1        26    33.17       0.0
P1        26    33.23       0.5
Pm        26    33.22       0.5
Pm        26    33.27       1.0
P1        52    33.55       1.7
P1        52    33.52       1.9
P1        26    33.26       3.2
P1        26    33.27       3.2
P1        26    33.34       3.9
P1        26    33.32       3.9
P1        26    33.26       4.0
P1        52    32.97       4.6

The lowest of them:
P1; a 4.227, b 7.029, c 29.238, α 96.9, β 90.1, γ 90.1
Na 0.677 0.709 0.166
Zn 0.182 0.049 0.479
Zn 0.178 0.192 0.224
Zn 0.190 0.059 0.925
Zn 0.182 0.516 0.399
Cu 0.687 0.684 0.777
Cu 0.186 0.231 0.758
Cu 0.183 0.224 0.070
Ag 0.683 0.100 0.625
Ag 0.691 0.594 0.987
Ag 0.185 0.693 0.662
I 0.682 0.615 0.353
I 0.187 0.851 0.753
I 0.687 0.356 0.802
I 0.684 0.440 0.072
I 0.191 0.427 0.928
I 0.178 0.557 0.229
I 0.181 0.138 0.395
I 0.683 0.208 0.524
I 0.177 0.012 0.140
I 0.689 0.902 0.881
I 0.187 0.928 0.006
I 0.678 0.065 0.267
I 0.184 0.291 0.671
I 0.183 0.680 0.483
I 0.684 0.716 0.601
Na has 6 I at 3.07–3.64 Å; Zn has 4 I at 2.55–2.66 Å; Cu has 3 or 4 I at 2.50–2.69 Å; Ag has 4 or 5 I at 2.71–3.17 Å.

The lowest states of the two searches for NaZn4Cu5Ag3I17, in the potential:
group  atoms  Å³/atom  meV/atom
P1        60    33.16       0.0
P1        30    33.38       0.4
P1        30    33.48       0.8
P1        30    33.31       1.0
P1        60    33.46       1.3
P1        30    33.49       1.6
Pc        60    33.46      19.2
P1        60    33.16      19.5
P1        60    33.41      19.5
P1        60    33.42      19.6
P1        60    33.39      19.7
P1        60    33.02      19.8

The lowest of them:
P1; a 10.609, b 14.021, c 14.783, α 75.5, β 79.2, γ 70.2
Na 0.943 0.907 0.437
Na 0.939 0.423 0.429
Zn 0.683 0.189 0.622
Zn 0.716 0.109 0.918
Zn 0.733 0.203 0.322
Zn 0.253 0.324 0.679
Zn 0.170 0.658 0.268
Zn 0.679 0.679 0.625
Zn 0.254 0.826 0.679
Zn 0.173 0.152 0.269
Cu 0.288 0.235 0.968
Cu 0.119 0.639 0.567
Cu 0.598 0.511 0.198
Cu 0.164 0.053 0.852
Cu 0.295 0.741 0.974
Cu 0.122 0.139 0.565
Cu 0.604 0.014 0.216
Cu 0.153 0.560 0.852
Cu 0.711 0.607 0.918
Cu 0.715 0.707 0.329
Ag 0.201 0.466 0.148
Ag 0.536 0.378 0.053
Ag 0.890 0.845 0.780
Ag 0.357 0.891 0.129
Ag 0.651 0.799 0.032
Ag 0.888 0.354 0.778
I 0.560 0.207 0.216
I 0.685 0.037 0.774
I 0.133 0.379 0.841
I 0.364 0.482 0.271
I 0.484 0.360 0.627
I 0.668 0.097 0.493
I 0.276 0.132 0.686
I 0.194 0.237 0.400
I 0.733 0.379 0.342
I 0.876 0.756 0.624
I 0.969 0.083 0.261
I 0.092 0.464 0.564
I 0.153 0.810 0.121
I 0.328 0.047 0.964
I 0.919 0.670 0.922
I 0.747 0.448 0.054
I 0.516 0.279 0.913
I 0.568 0.700 0.211
I 0.676 0.534 0.777
I 0.133 0.878 0.841
I 0.368 0.980 0.277
I 0.484 0.857 0.617
I 0.669 0.593 0.492
I 0.272 0.633 0.689
I 0.205 0.732 0.403
I 0.747 0.875 0.339
I 0.880 0.262 0.620
I 0.968 0.594 0.253
I 0.087 0.965 0.566
I 0.147 0.298 0.118
I 0.313 0.553 0.972
I 0.926 0.170 0.914
I 0.738 0.955 0.059
I 0.517 0.780 0.900
Na has 6 I at 2.96–3.35 Å; Zn has 4 I at 2.55–2.70 Å; Cu has 4 I at 2.53–2.80 Å; Ag has 4 I at 2.74–3.21 Å.

The lowest states of the two searches for NaZn2Cu2Ag2I9, in the potential:
group  atoms  Å³/atom  meV/atom
P1        32    33.14       0.0
P1        32    33.14       0.8
P1        32    33.07       1.5
P1        32    33.48       1.7
P1        32    33.66       1.7
P1        32    33.49       1.8
P1        32    33.47       2.2
P1        32    32.86       2.2
P1        32    33.72       2.5
P1        16    33.62       2.7
P1        32    33.34       3.0
P1        16    33.13       3.4

The lowest of them:
P1; a 7.658, b 7.670, c 20.952, α 86.8, β 83.3, γ 60.2
Na 0.103 0.810 0.097
Na 0.602 0.826 0.597
Zn 0.925 0.154 0.629
Zn 0.750 0.486 0.130
Zn 0.532 0.160 0.792
Zn 0.366 0.484 0.293
Cu 0.816 0.799 0.968
Cu 0.658 0.478 0.470
Cu 0.489 0.475 0.967
Cu 0.981 0.830 0.469
Ag 0.884 0.505 0.785
Ag 0.062 0.139 0.284
Ag 0.145 0.154 0.967
Ag 0.307 0.158 0.463
I 0.158 0.794 0.938
I 0.811 0.494 0.923
I 0.520 0.140 0.921
I 0.329 0.512 0.422
I 0.677 0.801 0.437
I 0.973 0.154 0.422
I 0.117 0.200 0.102
I 0.489 0.408 0.091
I 0.698 0.833 0.091
I 0.588 0.437 0.593
I 0.216 0.229 0.598
I 0.009 0.803 0.593
I 0.247 0.504 0.763
I 0.893 0.135 0.759
I 0.532 0.847 0.751
I 0.701 0.510 0.259
I 0.054 0.792 0.252
I 0.429 0.136 0.266
Na has 5 I at 3.03–3.33 Å; Zn has 4 I at 2.55–2.69 Å; Cu has 4 I at 2.60–2.70 Å; Ag has 4 I at 2.76–2.89 Å.
